# Searches of neighbouring compositions: K2Na5Li19Cu4Ag2Cl32

DFT here is VASP in r²SCAN+rVV10. “The potential” is a learned interatomic potential.

KNa2Li7CuAgCl12, as DFT relaxed it:
P1; a 6.371, b 6.388, c 24.171, α 94.6, β 94.5, γ 108.6
K 0.125 0.864 0.786
K 0.610 0.374 0.786
Na 0.298 0.550 0.064
Na 0.001 0.255 0.528
Na 0.466 0.219 0.450
Na 0.931 0.183 0.370
Li 0.593 0.793 0.675
Li 0.044 0.793 0.608
Li 0.500 0.752 0.525
Li 0.963 0.716 0.448
Li 0.429 0.682 0.368
Li 0.894 0.647 0.292
Li 0.359 0.613 0.218
Li 0.829 0.576 0.143
Li 0.061 0.314 0.669
Li 0.531 0.280 0.609
Li 0.396 0.145 0.291
Li 0.864 0.113 0.218
Li 0.326 0.081 0.142
Li 0.777 0.028 0.072
Cu 0.696 0.948 0.892
Cu 0.051 0.304 0.889
Ag 0.204 0.938 0.975
Ag 0.687 0.457 0.975
Cl 0.471 0.144 0.891
Cl 0.537 0.789 0.991
Cl 0.294 0.094 0.679
Cl 0.605 0.856 0.769
Cl 0.256 0.992 0.531
Cl 0.300 0.550 0.609
Cl 0.183 0.917 0.369
Cl 0.218 0.491 0.450
Cl 0.110 0.864 0.219
Cl 0.154 0.402 0.292
Cl 0.039 0.815 0.071
Cl 0.076 0.327 0.144
Cl 0.892 0.723 0.891
Cl 0.031 0.283 0.977
Cl 0.837 0.553 0.678
Cl 0.108 0.361 0.804
Cl 0.750 0.520 0.531
Cl 0.773 0.029 0.608
Cl 0.678 0.448 0.369
Cl 0.715 0.948 0.450
Cl 0.614 0.364 0.219
Cl 0.637 0.892 0.293
Cl 0.563 0.291 0.070
Cl 0.583 0.836 0.147
K has 8 Cl at 3.09–3.29 Å; Na has 6 Cl at 2.68–2.74 Å; Li has 4 to 6 Cl at 2.27–2.73 Å; Cu has 2 Cl at 2.14–2.18 Å; Ag has 5 Cl at 2.60–2.88 Å.

The relaxation of KNa2Li7CuAgCl12 on the coarser k-mesh, printed by the script:
step   energy/eV  volume/Å³  force/(eV/Å)  pressure/GPa  cycles
   1  -372.04918    922.905         0.168         0.045      16
   2  -372.01979    941.484        0.1768        -0.515      13
   3  -372.08634    922.962        0.1128         0.067      14
   4  -372.09028    923.613        0.0979         0.093      12
   5  -372.09259    923.952        0.0793          0.06      14
   6  -372.09543    923.657        0.0336         0.077      14

VASP's OSZICAR for KNa2Li7CuAgCl12, on the final 4×4×1 k-mesh:
       N       E                     dE             d eps       ncg     rms          rms(c)
DAV:   1    -0.372129478113E+03   -0.37213E+03   -0.79505E+00  5955   0.153E+01    0.610E+00
DAV:   2    -0.372193823835E+03   -0.64346E-01   -0.47557E+00  6480   0.141E+01    0.480E+00
DAV:   3    -0.372156136407E+03    0.37687E-01   -0.68773E-01  6915   0.434E+00    0.321E+00
DAV:   4    -0.372139608168E+03    0.16528E-01   -0.14963E-01  7155   0.203E+00    0.168E+00
DAV:   5    -0.372127628640E+03    0.11980E-01   -0.12902E-01  6855   0.231E+00    0.560E-01
DAV:   6    -0.372133160781E+03   -0.55321E-02   -0.10242E-01  6300   0.102E+00    0.509E-01
DAV:   7    -0.372132516643E+03    0.64414E-03   -0.88062E-03  7260   0.356E-01    0.493E-01
DAV:   8    -0.372131259109E+03    0.12575E-02   -0.82213E-04  6795   0.105E-01    0.336E-01
DAV:   9    -0.372130025250E+03    0.12339E-02   -0.62217E-03  5955   0.189E-01    0.198E-01
DAV:  10    -0.372129966759E+03    0.58491E-04   -0.78567E-04  6915   0.100E-01    0.134E-01
DAV:  11    -0.372129952973E+03    0.13786E-04   -0.17338E-04  6375   0.317E-02    0.101E-01
DAV:  12    -0.372129907452E+03    0.45520E-04   -0.24182E-05  4860   0.463E-02    0.594E-02
DAV:  13    -0.372129870063E+03    0.37390E-04   -0.77705E-05  6840   0.871E-02    0.249E-02
DAV:  14    -0.372129882254E+03   -0.12191E-04   -0.17052E-04  5475   0.256E-02    0.164E-02
DAV:  15    -0.372129883108E+03   -0.85444E-06   -0.82666E-06  4200   0.120E-02
   1 F= -.37212988E+03 E0= -.37212988E+03  d E =-.197327E-16

KNa2Li9Cu2AgCl15, as DFT relaxed it:
P1; a 3.748, b 9.263, c 18.172, α 78.4, β 89.9, γ 78.4
K 0.622 0.970 0.798
Na 0.889 0.432 0.851
Na 0.266 0.683 0.521
Li 0.097 0.022 0.190
Li 0.577 0.063 0.995
Li 0.429 0.355 0.235
Li 0.933 0.350 0.675
Li 0.917 0.380 0.045
Li 0.755 0.703 0.146
Li 0.284 0.648 0.344
Li 0.245 0.726 0.697
Li 0.243 0.726 0.955
Cu 0.604 0.017 0.367
Cu 0.556 0.099 0.566
Ag 0.977 0.263 0.469
Cl 0.112 0.992 0.933
Cl 0.626 0.965 0.124
Cl 0.150 0.922 0.318
Cl 0.645 0.926 0.497
Cl 0.110 0.995 0.662
Cl 0.443 0.327 0.976
Cl 0.964 0.285 0.173
Cl 0.473 0.269 0.363
Cl 0.441 0.336 0.578
Cl 0.451 0.309 0.769
Cl 0.267 0.679 0.832
Cl 0.784 0.643 0.026
Cl 0.298 0.616 0.218
Cl 0.815 0.586 0.424
Cl 0.796 0.624 0.650
K has 7 Cl at 3.01–3.20 Å; Na has 6 or 7 Cl at 2.76–3.10 Å; Li has 4 or 5 Cl at 2.30–2.59 Å; Cu has 4 Cl at 2.19–2.61 Å; Ag has 5 Cl at 2.68–2.90 Å.

The relaxation of KNa2Li9Cu2AgCl15 on the coarser k-mesh, printed by the script:
step   energy/eV  volume/Å³  force/(eV/Å)  pressure/GPa  cycles
   1  -231.05791    610.713        0.2268        -0.165      11
   2  -231.07884    598.567        0.2312         0.359      15
   3  -231.11493     599.19        0.1652         0.256      14
   4   -231.1285    606.209        0.1063        -0.032      15
   5  -231.12423    607.463         0.132        -0.075      16
   6  -231.13403    604.728        0.0232         0.027      14

VASP's OSZICAR for KNa2Li9Cu2AgCl15, on the final 6×3×2 k-mesh:
       N       E                     dE             d eps       ncg     rms          rms(c)
DAV:   1    -0.231195876335E+03   -0.23120E+03   -0.50787E+00  7080   0.138E+01    0.491E+00
DAV:   2    -0.231179225957E+03    0.16650E-01   -0.22610E+00  7905   0.104E+01    0.321E+00
DAV:   3    -0.231151479077E+03    0.27747E-01   -0.32802E-01  7365   0.412E+00    0.191E+00
DAV:   4    -0.231145709399E+03    0.57697E-02   -0.82486E-02  8010   0.234E+00    0.758E-01
DAV:   5    -0.231146765433E+03   -0.10560E-02   -0.86004E-02  7980   0.168E+00    0.379E-01
DAV:   6    -0.231145833072E+03    0.93236E-03   -0.10675E-02  7875   0.522E-01    0.291E-01
DAV:   7    -0.231144726708E+03    0.11064E-02   -0.23811E-03  8025   0.226E-01    0.138E-01
DAV:   8    -0.231144345918E+03    0.38079E-03   -0.15766E-03  8190   0.194E-01    0.817E-02
DAV:   9    -0.231144241731E+03    0.10419E-03   -0.48251E-04  8745   0.125E-01    0.548E-02
DAV:  10    -0.231144259662E+03   -0.17931E-04   -0.30420E-04  6795   0.492E-02    0.390E-02
DAV:  11    -0.231144250938E+03    0.87241E-05   -0.27269E-05  6270   0.585E-02
   1 F= -.23114425E+03 E0= -.23114425E+03  d E =-.605769E-43

KNa3Li9Cu2AgCl16, as DFT relaxed it:
P1; a 6.298, b 6.334, c 15.816, α 90.5, β 90.4, γ 107.7
K 0.201 0.143 0.310
Na 0.675 0.599 0.049
Na 0.146 0.576 0.925
Na 0.634 0.055 0.450
Li 0.643 0.074 0.690
Li 0.647 0.578 0.803
Li 0.149 0.078 0.579
Li 0.145 0.572 0.690
Li 0.149 0.077 0.804
Li 0.644 0.566 0.574
Li 0.177 0.125 0.037
Li 0.662 0.092 0.915
Li 0.147 0.568 0.473
Cu 0.302 0.716 0.183
Cu 0.738 0.653 0.313
Ag 0.668 0.096 0.174
Cl 0.394 0.324 0.694
Cl 0.396 0.728 0.322
Cl 0.927 0.793 0.188
Cl 0.376 0.325 0.476
Cl 0.889 0.838 0.915
Cl 0.883 0.289 0.036
Cl 0.892 0.322 0.799
Cl 0.389 0.817 0.578
Cl 0.895 0.823 0.686
Cl 0.786 0.304 0.315
Cl 0.367 0.355 0.150
Cl 0.907 0.799 0.447
Cl 0.406 0.316 0.918
Cl 0.379 0.847 0.049
Cl 0.401 0.830 0.803
Cl 0.891 0.321 0.576
K has 6 Cl at 2.92–3.25 Å; Na has 6 Cl at 2.64–2.94 Å; Li has 4 to 6 Cl at 2.38–2.92 Å; Cu has 4 Cl at 2.26–2.56 Å; Ag has 5 Cl at 2.57–2.89 Å.

The relaxation of KNa3Li9Cu2AgCl16 on the coarser k-mesh, printed by the script:
step   energy/eV  volume/Å³  force/(eV/Å)  pressure/GPa  cycles
   1  -244.42934     602.82         0.206        -0.097      14
   2  -244.41575     590.84        0.2119         0.555      11
   3  -244.45677    599.349        0.0517         0.128      13
   4  -244.45788    597.877        0.0962         0.196      12
   5  -244.46878     597.39        0.0909         0.188      12
   6  -244.47619    597.153        0.2241         0.207      13
   7  -244.48506     597.37        0.2569         0.263      12
   8  -244.48823    599.935        0.2015         0.149      13
   9  -244.48925      601.6         0.211        -0.084      13
  10  -244.49451    599.035        0.1488         0.187      13
  11  -244.50412    599.977        0.0582         0.125      13
  12  -244.50429    600.592        0.0711         0.099      15
  13  -244.50638    600.943        0.0384           0.1      14

VASP's OSZICAR for KNa3Li9Cu2AgCl16, on the final 4×4×2 k-mesh:
       N       E                     dE             d eps       ncg     rms          rms(c)
DAV:   1    -0.244926661760E+03   -0.24493E+03   -0.83810E+00  8730   0.205E+01    0.816E+00
DAV:   2    -0.244591428045E+03    0.33523E+00   -0.45262E+00  8745   0.273E+01    0.499E+00
DAV:   3    -0.244528750322E+03    0.62678E-01   -0.82936E-01  9960   0.690E+00    0.237E+00
DAV:   4    -0.244534859011E+03   -0.61087E-02   -0.12964E-01  9585   0.237E+00    0.120E+00
DAV:   5    -0.244534031468E+03    0.82754E-03   -0.67089E-02  9480   0.175E+00    0.430E-01
DAV:   6    -0.244533384135E+03    0.64733E-03   -0.10672E-02  9825   0.602E-01    0.274E-01
DAV:   7    -0.244532732676E+03    0.65146E-03   -0.18118E-03 10170   0.290E-01    0.152E-01
DAV:   8    -0.244532503739E+03    0.22894E-03   -0.11282E-03  9210   0.227E-01    0.560E-02
DAV:   9    -0.244532475614E+03    0.28125E-04   -0.13400E-04  8850   0.852E-02    0.402E-02
DAV:  10    -0.244532449824E+03    0.25790E-04   -0.70105E-05  8910   0.511E-02    0.146E-02
DAV:  11    -0.244532449860E+03   -0.35478E-07   -0.10643E-04  9720   0.482E-02    0.177E-02
DAV:  12    -0.244532450931E+03   -0.10713E-05   -0.17765E-05  6120   0.162E-02
   1 F= -.24453245E+03 E0= -.24453245E+03  d E =-.161911E-75

KNa2Li8CuAgCl13, as DFT relaxed it:
P1; a 6.404, b 8.758, c 9.734, α 93.8, β 107.4, γ 105.6
K 0.428 0.049 0.299
Na 0.554 0.365 0.040
Na 0.776 0.821 0.183
Li 0.164 0.568 0.115
Li 0.052 0.317 0.377
Li 0.722 0.667 0.808
Li 0.256 0.714 0.498
Li 0.101 0.442 0.738
Li 0.966 0.124 0.976
Li 0.661 0.540 0.440
Li 0.320 0.879 0.880
Cu 0.908 0.971 0.615
Ag 0.491 0.209 0.667
Cl 0.043 0.862 0.012
Cl 0.909 0.558 0.275
Cl 0.780 0.313 0.516
Cl 0.583 0.931 0.682
Cl 0.428 0.633 0.943
Cl 0.246 0.319 0.189
Cl 0.051 0.040 0.430
Cl 0.998 0.726 0.651
Cl 0.845 0.432 0.887
Cl 0.647 0.077 0.063
Cl 0.477 0.729 0.327
Cl 0.376 0.490 0.585
Cl 0.181 0.185 0.807
K has 6 Cl at 2.92–3.11 Å; Na has 6 Cl at 2.68–2.81 Å; Li has 4 to 6 Cl at 2.38–2.91 Å; Cu has 4 Cl at 2.30–2.42 Å; Ag has 6 Cl at 2.66–2.98 Å.

The relaxation of KNa2Li8CuAgCl13 on the coarser k-mesh, printed by the script:
step   energy/eV  volume/Å³  force/(eV/Å)  pressure/GPa  cycles
   1  -199.63916    496.923        0.2018          0.03      12
   2  -199.62709    487.044        0.2053         0.662      10
   3  -199.65969    495.357        0.0272          0.06      12

VASP's OSZICAR for KNa2Li8CuAgCl13, on the final 4×3×3 k-mesh:
       N       E                     dE             d eps       ncg     rms          rms(c)
DAV:   1    -0.199862950567E+03   -0.19986E+03   -0.66491E+00  6255   0.151E+01    0.626E+00
DAV:   2    -0.199676029693E+03    0.18692E+00   -0.24649E+00  7095   0.153E+01    0.370E+00
DAV:   3    -0.199658106447E+03    0.17923E-01   -0.42304E-01  7005   0.374E+00    0.187E+00
DAV:   4    -0.199663712928E+03   -0.56065E-02   -0.31577E-02  6720   0.902E-01    0.574E-01
DAV:   5    -0.199664599382E+03   -0.88645E-03   -0.78528E-03  7515   0.432E-01    0.215E-01
DAV:   6    -0.199664436169E+03    0.16321E-03   -0.40709E-04  6615   0.109E-01    0.126E-01
DAV:   7    -0.199664432069E+03    0.40999E-05   -0.51175E-04  6705   0.837E-02    0.341E-02
DAV:   8    -0.199664421647E+03    0.10422E-04   -0.44288E-05  5145   0.471E-02    0.236E-02
DAV:   9    -0.199664423706E+03   -0.20590E-05   -0.24129E-05  5235   0.277E-02
   1 F= -.19966442E+03 E0= -.19966442E+03  d E =-.110236E-38

AgCl, as DFT relaxed it:
Fm-3m; a 5.501, b 5.501, c 5.501, α 90.0, β 90.0, γ 90.0
Ag 4a 0.000 0.000 0.000
Cl 4b 0.500 0.000 0.000
Ag has 6 Cl at 2.75 Å.

The relaxation of AgCl on the coarser k-mesh, printed by the script:
step  energy/eV  volume/Å³  force/(eV/Å)  pressure/GPa  cycles
   1  -25.82283     42.888             0        -1.427       8
   2  -25.82828     42.036             0        -0.418      12
   3   -25.8289     41.612             0         0.152      11

VASP's OSZICAR for AgCl, on the final 7×7×7 k-mesh:
       N       E                     dE             d eps       ncg     rms          rms(c)
DAV:   1    -0.258388770981E+02   -0.25839E+02   -0.69300E-01  1616   0.733E+00    0.960E-01
DAV:   2    -0.258319065239E+02    0.69706E-02   -0.34863E-02  1920   0.233E+00    0.648E-01
DAV:   3    -0.258307514346E+02    0.11551E-02   -0.31037E-03  1952   0.574E-01    0.261E-01
DAV:   4    -0.258305818717E+02    0.16956E-03   -0.91029E-04  1888   0.461E-01    0.364E-02
DAV:   5    -0.258305673550E+02    0.14517E-04   -0.91339E-05  1968   0.148E-01    0.170E-02
DAV:   6    -0.258305715452E+02   -0.41901E-05   -0.65612E-06  1952   0.157E-02    0.820E-03
DAV:   7    -0.258305732684E+02   -0.17232E-05   -0.80796E-07  1744   0.570E-03    0.143E-03
DAV:   8    -0.258305732794E+02   -0.10985E-07   -0.10670E-07  1184   0.411E-03
   1 F= -.25830573E+02 E0= -.25830573E+02  d E =-.128356E-15

The lowest states of the two searches for KNa2Li9Cu2AgCl15, in the potential:
group  atoms  Å³/atom  meV/atom
P1        30    20.36       0.0
P1        60    20.86       0.4
Cm        30    20.86       0.5
P1        30    20.85       0.9
Cm        30    20.86       1.1
P1        60    20.86       1.2
P1        60    21.64       3.3
P1        60    21.67       3.6
P1        60    21.69       3.6
P1        60    21.68       3.8
P1        60    22.06       3.9
P1        60    21.62       3.9

The lowest of them:
P1; a 3.748, b 9.369, c 18.112, α 78.7, β 89.9, γ 78.5
K 0.624 0.970 0.800
Na 0.893 0.433 0.850
Na 0.266 0.689 0.521
Li 0.091 0.026 0.187
Li 0.575 0.064 0.995
Li 0.423 0.355 0.236
Li 0.934 0.351 0.674
Li 0.914 0.381 0.046
Li 0.751 0.703 0.147
Li 0.278 0.659 0.341
Li 0.250 0.723 0.699
Li 0.243 0.726 0.957
Cu 0.605 0.013 0.368
Cu 0.568 0.087 0.571
Ag 0.960 0.290 0.465
Cl 0.113 0.988 0.935
Cl 0.624 0.962 0.124
Cl 0.149 0.923 0.314
Cl 0.652 0.920 0.499
Cl 0.117 0.987 0.666
Cl 0.443 0.324 0.977
Cl 0.959 0.284 0.174
Cl 0.469 0.267 0.364
Cl 0.447 0.329 0.576
Cl 0.456 0.307 0.768
Cl 0.270 0.677 0.833
Cl 0.785 0.641 0.027
Cl 0.295 0.614 0.217
Cl 0.810 0.595 0.420
Cl 0.802 0.619 0.650
K has 7 Cl at 3.03–3.24 Å; Na has 6 or 7 Cl at 2.78–3.26 Å; Li has 4 or 5 Cl at 2.31–2.63 Å; Cu has 4 Cl at 2.21–2.58 Å; Ag has 5 Cl at 2.65–2.83 Å.

The lowest states of the two searches for KNa2Li8Cu2AgCl14, in the potential:
group  atoms  Å³/atom  meV/atom
P1        56    18.80       0.0
P1        56    18.82       0.2
P1        56    18.81       0.3
P1        56    19.13       0.3
P1        56    18.80       0.5
P1        56    18.84       0.6
P1        28    20.88       3.2
P1        28    20.91       3.5
P1        28    18.77       3.5
P1        28    20.93       3.6
P1        28    20.88       3.6
P1        56    20.96       4.0

The lowest of them:
P1; a 6.354, b 6.369, c 27.483, α 90.6, β 90.2, γ 108.8
K 0.976 0.650 0.352
K 0.412 0.587 0.855
Na 0.385 0.551 0.437
Na 0.920 0.104 0.139
Na 0.409 0.083 0.776
Na 0.914 0.589 0.933
Li 0.418 0.594 0.006
Li 0.940 0.616 0.200
Li 0.419 0.601 0.137
Li 0.418 0.096 0.068
Li 0.918 0.094 0.004
Li 0.408 0.121 0.200
Li 0.921 0.602 0.069
Li 0.905 0.573 0.510
Li 0.405 0.579 0.702
Li 0.904 0.574 0.638
Li 0.901 0.069 0.572
Li 0.395 0.061 0.510
Li 0.906 0.078 0.702
Li 0.909 0.583 0.764
Li 0.403 0.075 0.638
Li 0.400 0.571 0.574
Cu 0.013 0.179 0.277
Cu 0.501 0.175 0.355
Cu 0.537 0.850 0.279
Cu 0.911 0.086 0.833
Ag 0.896 0.059 0.434
Ag 0.415 0.090 0.931
Cl 0.561 0.819 0.359
Cl 0.659 0.829 0.204
Cl 0.179 0.355 0.070
Cl 0.161 0.879 0.261
Cl 0.144 0.817 0.451
Cl 0.675 0.346 0.009
Cl 0.660 0.360 0.141
Cl 0.167 0.249 0.359
Cl 0.181 0.373 0.206
Cl 0.661 0.841 0.070
Cl 0.696 0.301 0.281
Cl 0.664 0.323 0.435
Cl 0.160 0.844 0.007
Cl 0.180 0.845 0.135
Cl 0.117 0.867 0.849
Cl 0.153 0.825 0.704
Cl 0.653 0.320 0.573
Cl 0.669 0.819 0.767
Cl 0.658 0.844 0.941
Cl 0.152 0.318 0.513
Cl 0.155 0.324 0.640
Cl 0.704 0.303 0.850
Cl 0.660 0.332 0.703
Cl 0.150 0.821 0.577
Cl 0.146 0.345 0.768
Cl 0.174 0.339 0.941
Cl 0.644 0.815 0.511
Cl 0.652 0.826 0.639
K has 6 or 7 Cl at 2.94–3.53 Å; Na has 6 Cl at 2.63–2.94 Å; Li has 4 to 6 Cl at 2.42–2.88 Å; Cu has 3 or 4 Cl at 2.22–2.59 Å; Ag has 6 Cl at 2.55–2.99 Å.

The lowest states of the two searches for KNa2Li7CuAgCl12, in the potential:
group  atoms  Å³/atom  meV/atom
P1        48    19.23       0.0
P1        48    19.19       0.1
P1        48    19.21       0.6
P1        48    19.22       1.1
P1        48    19.24       1.1
P1        48    19.27       1.2
P1        48    18.99       3.6
P1        48    19.01       3.6
P1        48    19.15       3.8
P1        48    18.87       4.0
P1        48    18.86       4.2
Cm        48    18.98       4.3

The lowest of them:
P1; a 6.362, b 6.380, c 24.205, α 94.7, β 94.7, γ 108.4
K 0.124 0.867 0.785
K 0.614 0.372 0.785
Na 0.293 0.546 0.065
Na 0.001 0.254 0.528
Na 0.466 0.218 0.449
Na 0.930 0.182 0.370
Li 0.594 0.794 0.674
Li 0.046 0.793 0.608
Li 0.501 0.752 0.525
Li 0.962 0.715 0.448
Li 0.428 0.681 0.368
Li 0.893 0.647 0.292
Li 0.360 0.612 0.219
Li 0.828 0.577 0.143
Li 0.063 0.316 0.668
Li 0.532 0.280 0.610
Li 0.393 0.145 0.291
Li 0.862 0.114 0.218
Li 0.325 0.080 0.143
Li 0.773 0.026 0.074
Cu 0.682 0.934 0.896
Cu 0.078 0.331 0.888
Ag 0.200 0.935 0.975
Ag 0.682 0.453 0.975
Cl 0.468 0.143 0.891
Cl 0.537 0.790 0.993
Cl 0.294 0.094 0.679
Cl 0.608 0.858 0.768
Cl 0.257 0.991 0.531
Cl 0.301 0.550 0.609
Cl 0.181 0.915 0.369
Cl 0.217 0.491 0.450
Cl 0.109 0.863 0.219
Cl 0.152 0.401 0.292
Cl 0.039 0.817 0.071
Cl 0.075 0.326 0.145
Cl 0.892 0.719 0.891
Cl 0.033 0.284 0.974
Cl 0.838 0.553 0.677
Cl 0.118 0.370 0.802
Cl 0.750 0.521 0.530
Cl 0.773 0.029 0.608
Cl 0.676 0.447 0.369
Cl 0.715 0.945 0.450
Cl 0.612 0.363 0.219
Cl 0.634 0.891 0.292
Cl 0.565 0.292 0.071
Cl 0.581 0.835 0.148
K has 8 Cl at 3.12–3.26 Å; Na has 6 Cl at 2.68–2.74 Å; Li has 4 to 6 Cl at 2.26–2.75 Å; Cu has 2 Cl at 2.15–2.19 Å; Ag has 5 Cl at 2.61–2.89 Å.

The lowest states of the two searches for KNa3Li9Cu2AgCl16, in the potential:
group  atoms  Å³/atom  meV/atom
P1        32    18.84       0.0
P1        64    18.94       0.3
P1        32    19.00       0.6
P2        32    18.66       2.0
P1        64    18.98       2.2
P1        64    19.00       2.4
P1        32    18.77       5.7
P1        64    18.69       5.9
P1        32    18.68       6.6
P1        64    19.03       8.1
P1        32    19.07       8.1
P1        64    19.13       8.2

The lowest of them:
P1; a 6.299, b 6.346, c 15.840, α 91.6, β 90.0, γ 107.8
K 0.202 0.127 0.312
Na 0.662 0.606 0.048
Na 0.161 0.597 0.924
Na 0.639 0.048 0.451
Li 0.655 0.081 0.689
Li 0.658 0.589 0.801
Li 0.156 0.079 0.581
Li 0.153 0.575 0.689
Li 0.158 0.087 0.802
Li 0.655 0.565 0.572
Li 0.177 0.128 0.029
Li 0.668 0.103 0.912
Li 0.174 0.578 0.470
Cu 0.189 0.626 0.184
Cu 0.710 0.627 0.320
Ag 0.680 0.121 0.164
Cl 0.402 0.329 0.695
Cl 0.379 0.715 0.332
Cl 0.906 0.779 0.192
Cl 0.381 0.314 0.478
Cl 0.898 0.851 0.917
Cl 0.890 0.311 0.030
Cl 0.901 0.333 0.799
Cl 0.399 0.816 0.580
Cl 0.906 0.828 0.687
Cl 0.774 0.280 0.311
Cl 0.345 0.357 0.151
Cl 0.910 0.789 0.452
Cl 0.411 0.328 0.917
Cl 0.390 0.869 0.054
Cl 0.414 0.842 0.802
Cl 0.901 0.321 0.576
K has 7 Cl at 2.94–3.43 Å; Na has 6 Cl at 2.65–2.89 Å; Li has 5 or 6 Cl at 2.39–2.83 Å; Cu has 4 Cl at 2.27–2.68 Å; Ag has 5 Cl at 2.51–2.98 Å.

The lowest states of the two searches for KNa2Li10Cu2AgCl16, in the potential:
group  atoms  Å³/atom  meV/atom
P1        64    21.91       0.0
P1        64    21.91       0.1
P1        64    21.90       0.3
P1        64    21.96       0.4
P1        64    21.90       0.6
P1        64    21.89       0.9
P1        32    21.81       1.3
P1        32    21.81       1.6
P1        64    21.81       1.8
P1        32    21.80       1.9
P1        64    21.81       2.6
P1        32    21.78       2.7

The lowest of them:
P1; a 9.341, b 9.369, c 16.097, α 90.1, β 90.2, γ 95.6
K 0.947 0.078 0.884
K 0.547 0.906 0.734
Na 0.545 0.900 0.017
Na 0.665 0.335 0.508
Na 0.395 0.562 0.880
Na 0.084 0.424 0.732
Li 0.423 0.574 0.143
Li 0.833 0.658 0.130
Li 0.424 0.578 0.373
Li 0.155 0.828 0.007
Li 0.077 0.409 0.251
Li 0.095 0.442 0.017
Li 0.911 0.089 0.135
Li 0.325 0.174 0.125
Li 0.668 0.333 0.250
Li 0.669 0.332 0.011
Li 0.595 0.915 0.252
Li 0.091 0.416 0.483
Li 0.918 0.077 0.610
Li 0.308 0.159 0.623
Li 0.664 0.339 0.747
Li 0.336 0.189 0.881
Li 0.586 0.897 0.488
Li 0.149 0.831 0.746
Li 0.831 0.639 0.881
Li 0.164 0.820 0.501
Cu 0.834 0.668 0.371
Cu 0.911 0.078 0.376
Cu 0.415 0.571 0.609
Cu 0.848 0.659 0.616
Ag 0.159 0.822 0.246
Ag 0.333 0.143 0.377
Cl 0.755 0.113 0.026
Cl 0.883 0.533 0.491
Cl 0.002 0.863 0.119
Cl 0.103 0.276 0.128
Cl 0.273 0.585 0.258
Cl 0.862 0.522 0.252
Cl 0.097 0.267 0.368
Cl 0.022 0.862 0.382
Cl 0.284 0.632 0.029
Cl 0.861 0.516 0.010
Cl 0.520 0.355 0.128
Cl 0.614 0.751 0.146
Cl 0.773 0.110 0.256
Cl 0.376 0.019 0.236
Cl 0.611 0.766 0.368
Cl 0.527 0.362 0.367
Cl 0.276 0.603 0.490
Cl 0.311 0.042 0.998
Cl 0.493 0.346 0.638
Cl 0.620 0.734 0.590
Cl 0.792 0.140 0.727
Cl 0.279 0.059 0.758
Cl 0.627 0.759 0.888
Cl 0.553 0.333 0.879
Cl 0.769 0.084 0.494
Cl 0.365 0.002 0.513
Cl 0.023 0.857 0.621
Cl 0.101 0.266 0.597
Cl 0.297 0.645 0.730
Cl 0.835 0.538 0.743
Cl 0.156 0.349 0.887
Cl 0.047 0.788 0.877
K has 4 or 5 Cl at 2.93–3.21 Å; Na has 4 or 5 Cl at 2.62–2.85 Å; Li has 4 Cl at 2.29–2.42 Å; Cu has 4 Cl at 2.33–2.40 Å; Ag has 4 Cl at 2.56–2.61 Å.

The lowest states of the two searches for KNa2Li8CuAgCl13, in the potential:
group  atoms  Å³/atom  meV/atom
P1        26    19.11       0.0
P1        52    22.09       0.1
P1        52    18.84       0.7
P1        26    19.04       0.9
P1        52    22.27       1.0
P1        52    22.30       1.0
P1        52    18.92       1.0
P1        26    19.25       1.1
P1        52    18.92       1.1
P1        52    18.89       1.4
P1        52    18.88       1.4
P1        52    18.97       1.4

The lowest of them:
P1; a 6.386, b 8.826, c 9.716, α 94.1, β 107.0, γ 105.8
K 0.429 0.048 0.298
Na 0.554 0.364 0.042
Na 0.778 0.821 0.182
Li 0.165 0.562 0.118
Li 0.055 0.319 0.380
Li 0.726 0.663 0.810
Li 0.258 0.712 0.500
Li 0.101 0.441 0.738
Li 0.970 0.121 0.979
Li 0.666 0.544 0.443
Li 0.322 0.872 0.879
Cu 0.903 0.973 0.612
Ag 0.494 0.210 0.670
Cl 0.043 0.865 0.009
Cl 0.910 0.559 0.276
Cl 0.778 0.316 0.515
Cl 0.571 0.932 0.679
Cl 0.429 0.632 0.943
Cl 0.243 0.317 0.189
Cl 0.049 0.046 0.425
Cl 0.996 0.727 0.651
Cl 0.847 0.436 0.888
Cl 0.644 0.074 0.058
Cl 0.477 0.727 0.326
Cl 0.376 0.491 0.585
Cl 0.179 0.190 0.807
K has 6 Cl at 2.94–3.12 Å; Na has 6 Cl at 2.68–2.85 Å; Li has 4 to 6 Cl at 2.37–2.91 Å; Cu has 4 Cl at 2.32–2.46 Å; Ag has 6 Cl at 2.64–3.02 Å.
